# A search for the first reaction for S2: TlPPo3

Its self-consistent runs, the preliminary ones and those for corrections included. Energies and band edges depend on the program, functional, cutoff and k-points. VASP's pressures are less well converged than its energies
| Program | Functional | Cutoff (eV) | Cell | Å³/atom | k-points | Energy (eV) | Pressure (GPa) | Largest force (eV/Å) |
| --- | --- | --- | --- | --- | --- | --- | --- | --- |
| VASP | r2scan+rvv10 (spin) | 500 | Po3 | 38.978 | 9 | −176.42415 |  | 0.1847 |
| VASP | r2scan+rvv10 | 600 | Po3 | 37.831 | 9 | −176.47221 | −0.032 | 0.0028 |
| VASP | r2scan+rvv10 | 600 | Po3 | 37.831 | 31 | −176.51426 | −0.192 | 0.0211 |
| VASP | r2scan+rvv10 (spin) | 500 | Tl8Po8 | 36.729 | 6 | −894.48234 |  | 0.0911 |
| VASP | r2scan+rvv10 | 600 | Tl8Po8 | 35.153 | 6 | −894.75648 | 0.026 | 0.0119 |
| VASP | r2scan+rvv10 | 600 | Tl8Po8 | 35.153 | 9 | −894.60685 | 0.101 | 0.0178 |
| VASP | r2scan+rvv10 | 600 | Tl8Po8 | 35.153 | 15 | −894.77607 | −0.004 | 0.0655 |
| VASP | r2scan+rvv10 | 600 | Tl8Po8 | 34.894 | 15 | −894.88982 | −0.040 | 0.0138 |
| VASP | r2scan+rvv10 (spin) | 500 | Tl32Po32 | 34.087 | 2 | −3579.14635 |  | 0.5466 |
| VASP | r2scan+rvv10 | 600 | Tl32Po32 | 34.965 | 2 | −3580.08646 | −0.010 | 0.0273 |
| VASP | r2scan+rvv10 | 600 | Tl32Po32 | 34.965 | 6 | −3579.35481 | 0.087 | 0.2055 |
| VASP | r2scan+rvv10 | 600 | Tl32Po32 | 34.965 | 11 | −3579.33018 | 0.112 | 0.1531 |
| VASP | r2scan+rvv10 (spin) | 500 | Po18Tl6 | 37.579 | 5 | −1375.94701 |  | 0.2414 |
| VASP | r2scan+rvv10 | 600 | Po18Tl6 | 36.644 | 6 | −1376.40906 | 0.008 | 0.0216 |
| VASP | r2scan+rvv10 | 600 | Po18Tl6 | 36.644 | 20 | −1375.88115 | 0.282 | 0.1108 |
| VASP | r2scan+rvv10 | 600 | Po18Tl6 | 36.923 | 20 | −1375.96107 | −0.038 | 0.0260 |
| VASP | r2scan+rvv10 | 600 | C1O2 | 650.000 | 1 | −25.19194 | −0.000 | 0.0065 |
| VASP | r2scan+rvv10 | 600 | C1O2 | 650.000 | 1 | −25.19194 | −0.000 | 0.0066 |
| VASP | r2scan+rvv10 (spin) | 500 | C4O8 | 17.268 | 4 | −101.83379 |  | 0.3835 |
| VASP | r2scan+rvv10 | 600 | C4O8 | 13.412 | 4 | −102.13508 | −0.073 | 0.0234 |
| VASP | r2scan+rvv10 | 600 | C4O8 | 13.446 | 4 | −102.13466 | −0.009 | 0.0005 |
| VASP | r2scan+rvv10 | 600 | C4O8 | 13.446 | 15 | −102.13500 | −0.185 | 0.0004 |
| VASP | r2scan+rvv10 (spin) | 500 | C4O8 | 14.733 | 6 | −102.00402 |  | 0.3249 |
| VASP | r2scan+rvv10 | 600 | C4O8 | 13.441 | 4 | −102.13432 | −0.039 | 0.0099 |
| VASP | r2scan+rvv10 | 600 | C4O8 | 13.441 | 15 | −102.13514 | −0.208 | 0.0097 |
| VASP | r2scan+rvv10 (spin) | 500 | C2O4 | 14.759 | 18 | −50.96311 |  | 0.3321 |
| VASP | r2scan+rvv10 | 600 | C2O4 | 13.429 | 15 | −51.01568 | −0.078 | 0.0307 |
| VASP | r2scan+rvv10 | 600 | C2O4 | 13.429 | 60 | −51.01582 | −0.233 | 0.0301 |
| VASP | r2scan+rvv10 (spin) | 500 | Tl8P8O24 | 16.238 | 4 | −710.46755 |  | 0.1202 |
| VASP | r2scan+rvv10 | 600 | Tl8P8O24 | 15.539 | 3 | −710.66073 | 0.056 | 0.0112 |
| VASP | r2scan+rvv10 | 600 | Tl8P8O24 | 15.539 | 9 | −710.66923 | −0.011 | 0.0132 |
| VASP | r2scan+rvv10 (spin) | 500 | P16Po8O48 | 14.279 | 4 | −1013.00222 |  | 1.1286 |
| VASP | r2scan+rvv10 (spin) | 500 | Tl8Po20 | 39.662 | 4 | −1598.69313 |  | 0.2154 |
| VASP | r2scan+rvv10 | 600 | Tl8Po20 | 38.019 | 4 | −1599.28463 | −0.014 | 0.0174 |
| VASP | r2scan+rvv10 | 600 | Tl8Po20 | 38.052 | 4 | −1599.28556 | −0.022 | 0.0192 |
| VASP | r2scan+rvv10 | 600 | Tl8Po20 | 38.052 | 10 | −1599.32066 | −0.021 | 0.0332 |
